# Thermal expansion and heat capacity: Cs16ScGaFeCoH28, polymorph S57

The nominal charges in Cs16ScGaFeCoH28 are Cs +1, Sc +3, Ga +3, Fe +3, Co +3 and H -1.

Thermal expansion and heat capacity of polymorph S57, from harmonic phonons in the learned potential
| T (K) | Heat capacity at a fixed cell (J/(K mol of atoms)) | Vibrational entropy (J/(K mol of atoms)) |
| --- | --- | --- |
| 50 | 7.66 | 7.01 |
| 100 | 9.88 | 13.11 |
| 150 | 11.48 | 17.42 |
| 200 | 13.11 | 20.94 |
| 250 | 14.64 | 24.03 |
| 300 | 15.99 | 26.83 |
| 350 | 17.14 | 29.38 |
| 400 | 18.11 | 31.73 |
| 450 | 18.94 | 33.91 |
| 500 | 19.63 | 35.95 |
| 600 | 20.74 | 39.63 |
| 700 | 21.56 | 42.89 |
| 800 | 22.18 | 45.81 |
| 900 | 22.65 | 48.46 |
| 1000 | 23.02 | 50.86 |

Limits and warnings
Polymorph S57's thermal expansion couldn't be calculated. To first order, warming to 300 K would strain it by 0.3% in the mean and 7.4% along one direction, and that theory is used only up to 1.7% and 3%.
The potential has no spins, so magnetic order, its heat capacity and its coupling to the lattice are left out.
In S57 44% of the rms force at 300 K isn't harmonic, so its values at that temperature and above are rough.
For Cs in S57 44% of the rms force isn't harmonic at 100 K, so that element's motion is rough from there.
No separate long-range electric term is added to the phonons, so the splitting of longitudinal from transverse optical modes is missing at Γ and rough near it.
Values above room temperature assume that the phase survives.

Wall time and hardware
The relaxation and the phonons at rest, under strain and at each volume, with their tests, in the learned potential, for S57 (48 atoms in the cell): 62 s on one H100 and 20 CPU cores, both shared with up to five other calculations.
